# The study of a defect for RbSbBr6: Rb3Sb5Br28

Its self-consistent runs, the preliminary ones and those for corrections included. Energies and band edges depend on the cutoff and k-points, and different programs and functionals share no zero. A gap that is reported also takes in k-points off these meshes
| Program | Functional | Cutoff (eV) | Cell | Å³/atom | k-points | Energy (eV) | Band edges on its mesh (eV) | Pressure (GPa) | Largest force (eV/Å) |
| --- | --- | --- | --- | --- | --- | --- | --- | --- | --- |
| Our DFT code | r2scan+rvv10 | 500 | Rb2Sb2Br12 | 32.400 | 9 | −53059.55749 | 2.4391 3.7762 | −0.101 | 0.0122 |
| Our DFT code | r2scan+rvv10 | 500 | Rb2Sb2Br12 | 32.240 | 9 | −53059.55822 | 2.4926 3.8377 | 0.002 | 0.0049 |
| Our DFT code | r2scan+rvv10 | 500 | Rb2Sb2Br12 | 32.240 | 23 | −53059.55885 | 2.4971 3.8377 | 0.002 | 0.0051 |
| Our DFT code | r2scan (the frozen core as stored) | 500 | Rb2Sb2Br12 | 32.240 | 9 | −53083.01092 | 2.4963 3.8516 | 0.744 | 0.0215 |
| Our DFT code | r2scan (the frozen core as stored) | 500 | Rb2Sb2Br12 | 32.240 | 23 | −53083.01151 | 2.5008 3.8516 | 0.744 | 0.0211 |
| Our DFT code | r2scan (the frozen core as stored) | 500 | Rb2Sb2Br12 | 32.240 | 23 | −53083.01151 | 2.5008 3.8516 |  |  |
| Our DFT code | hse06 (the frozen core as stored) | 500 | Rb2Sb2Br12 | 32.240 | 6 | −52950.14291 | 2.0211 4.0613 |  |  |
| Our DFT code | r2scan (the frozen core as stored) | 500 | Rb2Sb2Br12 | 32.240 | 18 | −53083.01143 | 2.5000 3.8516 | 0.744 | 0.0212 |
| VASP | r2scan | 330 | Rb2Sb2Br12 | 32.240 | 18 | −252.77027 |  | 0.717 | 0.0326 |
| VASP | r2scan+rvv10 | 330 | Rb2Sb2Br12 | 32.240 | 18 | −249.60330 |  | 0.083 | 0.0077 |
| Our DFT code | r2scan | 500 | Rb2Sb2Br12 | 32.240 | 9 | −53083.01697 | 2.5028 3.8600 | 0.761 | 0.0182 |
| Our DFT code | r2scan | 500 | Rb2Sb2Br12 | 32.240 | 23 | −53083.01756 | 2.5072 3.8600 | 0.761 | 0.0178 |
| Our DFT code | r2scan | 500 | Rb2Sb2Br12 | 32.240 | 9 | −53083.01697 | 2.5028 3.8600 |  |  |
| Our DFT code | r2scan | 500 | Rb2Sb2Br12 | 32.240 | 18 | −53083.01748 | 2.5065 3.8600 |  |  |
| VASP | r2scan+rvv10 | 330 | Ba1 | 65.100 | 47 | −26.19118 |  | −0.196 | 0.0000 |
| VASP | r2scan+rvv10 | 330 | Rb1 | 94.471 | 35 | −13.64053 |  | −0.076 | 0.0000 |
| VASP | r2scan+rvv10 | 330 | Sb2 | 31.584 | 111 | −51.07503 |  | −0.528 | 0.0893 |
| Our DFT code | r2scan+rvv10 (spin) | 500 | Sb4Br12 | 37.104 | 9 | −59496.88734 | 1.4740 4.7609 | −0.530 | 0.0484 |
| Our DFT code | r2scan+rvv10 | 500 | Sb4Br12 | 33.145 | 6 | −59497.08128 | 2.5210 5.7974 | −0.001 | 0.0215 |
| Our DFT code | r2scan+rvv10 | 500 | Sb4Br12 | 33.217 | 8 | −59497.08146 | 2.5221 5.7813 | −0.001 | 0.0029 |
| Our DFT code | r2scan+rvv10 | 500 | Sb4Br12 | 33.217 | 20 | −59497.08405 | 2.4922 5.7813 | −0.004 | 0.0026 |
| Our DFT code | r2scan+rvv10 (spin) | 500 | Rb8Sb4Br24 | 34.454 | 5 | −119240.97160 |  | 0.645 | 0.5946 |
| Our DFT code | r2scan+rvv10 | 500 | Rb8Sb4Br24 | 33.498 | 5 | −119241.49669 |  | −0.173 | 0.0387 |
| Our DFT code | r2scan+rvv10 | 500 | Rb8Sb4Br24 | 33.498 | 12 | −119241.50878 |  | −0.175 | 0.0341 |
| Our DFT code | r2scan+rvv10 (spin) | 500 | Ba4Br8 | 34.482 | 10 | −46211.50152 | 3.5976 8.3477 | −0.726 | 0.0301 |
| Our DFT code | r2scan+rvv10 | 500 | Ba4Br8 | 33.780 | 8 | −46211.52638 | 3.8239 8.5420 | −0.127 | 0.0270 |
| Our DFT code | r2scan+rvv10 | 500 | Ba4Br8 | 33.780 | 28 | −46211.52682 | 3.8239 8.5420 | −0.128 | 0.0270 |

Its other runs
| Program | Run | Functional | Cutoff or basis | Atoms | k-mesh | Charge | Energy (eV) | Levels round the gap (eV) |
| --- | --- | --- | --- | --- | --- | --- | --- | --- |
| VASP | supercell | pbesol | 300 eV | 48 | one point |  | −136.72745 | −0.162 −0.159 1.093 1.109 |
| VASP | supercell | pbesol | 300 eV | 48 | one point | +1 | −141.33489 | −0.023 −0.006 1.165 1.192 |
| VASP | supercell | pbesol | 300 eV | 48 | one point | -1 | −139.22133 | 0.114 0.958 1.115 1.185 |
| VASP | supercell | pbesol | 300 eV | 48 | one point | -1 | −139.22235 | 0.088 0.958 1.105 1.193 |
| VASP | supercell | pbesol | 300 eV | 48 | one point | -1 | −139.22186 | 0.095 0.961 1.107 1.184 |
| VASP | supercell | pbesol | 300 eV | 48 | one point | -1 | −139.22501 | 0.114 0.960 1.115 1.190 |
| VASP | supercell | pbesol | 300 eV | 48 | one point | -1 | −139.19914 | 0.106 0.976 1.109 1.197 |
| VASP | supercell | pbesol | 300 eV | 48 | one point |  | −140.23910 | 0.013 1.037 1.116 1.201; 0.000 0.025 1.093 1.161 |
| VASP | supercell | pbesol | 300 eV | 48 | one point |  | −140.24138 | 0.014 1.031 1.121 1.200; 0.002 0.027 1.094 1.160 |
| VASP | supercell | r2scan+rvv10 | 330 eV | 48 | one point |  | −748.86681 | −0.475 −0.472 1.103 1.115 |
| VASP | supercell | r2scan+rvv10 | 330 eV | 48 | one point | +1 | −764.97471 | −0.331 −0.316 1.176 1.191 |
| VASP | supercell distorted for a carrier | pbesol | 300 eV | 48 | one point | +1 | −141.11137 | −0.008 0.024 0.679 1.206 |
| VASP | supercell distorted for a carrier | pbesol | 300 eV | 48 | one point | +1 | −141.11556 | −0.013 0.028 0.684 1.200 |
| VASP | supercell distorted for a carrier | pbesol | 300 eV | 48 | one point | +1 | −141.11028 | −0.001 0.033 0.706 1.176 |
| VASP | supercell distorted for a carrier | r2scan+rvv10 | 330 eV | 48 | one point | +1 | −764.68349 | −0.310 −0.267 0.555 1.216 |
| VASP | supercell | pbesol | 300 eV | 48 | one point | +1 | −141.33605 | −0.025 −0.009 1.150 1.185 |
| VASP | supercell | pbesol | 300 eV | 48 | one point |  | −136.72557 | −0.162 −0.159 1.095 1.111 |
